# The study of a defect for S9: Ra2HoIn2I13

Its self-consistent runs, the preliminary ones and those for corrections included. Energies and band edges depend on the cutoff and k-points, and different programs and functionals share no zero. A gap that is reported also takes in k-points off these meshes
| Program | Functional | Cutoff (eV) | Cell | Å³/atom | k-points | Energy (eV) | Band edges on its mesh (eV) | Pressure (GPa) | Largest force (eV/Å) |
| --- | --- | --- | --- | --- | --- | --- | --- | --- | --- |
| VASP | r2scan (4f in the core) | 600 | Ra4Ho2In4I26 | 47.094 | 6 | −1099.74433 |  | 0.473 | 0.0382 |
| VASP | r2scan (4f in the core) | 600 | Ra4Ho2In4I26 | 47.094 | 20 | −1099.74622 |  | 0.474 | 0.0387 |
| VASP | r2scan (4f in the core) | 600 | Ra4Ho2In4I26 | 47.094 | 20 | −1099.74620 |  | 0.467 | 0.0368 |
| Our DFT code | hse06 (4f in the core) | 500 | Ra4Ho2In4I26 | 47.094 | 3 | −246858.54318 | 3.5961 6.7654 |  |  |
| VASP | r2scan (4f in the core) | 600 | Ra4Ho2In4I26 | 47.094 | 10 | −1099.74629 |  | 0.476 | 0.0389 |
| VASP | r2scan (4f in the core) | 330 | Ra4Ho2In4I26 | 47.094 | 10 | −1099.56411 |  | 0.398 | 0.0349 |
| VASP | r2scan+rvv10 (4f in the core) | 330 | Ra4Ho2In4I26 | 47.094 | 10 | −1089.37198 |  | −0.110 | 0.0299 |
| VASP | hse06 (4f in the core) | 330 | Ra4Ho2In4I26 | 47.094 | 1 | −125.70586 |  |  |  |
| Our DFT code | hse06 (4f in the core) | 500 | Ra4Ho2In4I26 | 47.094 | 1 | −246858.34490 | 3.5891 6.7729 |  |  |
| Our DFT code | pbesol (4f in the core) | 500 | Ra4Ho2In4I26 | 47.094 | 6 | −292304.16907 | 3.9882 6.0846 | −0.434 | 0.1919 |
| Our DFT code | pbesol (4f in the core) | 500 | Ra4Ho2In4I26 | 47.094 | 20 | −292304.17223 | 3.9880 6.0846 | −0.435 | 0.1914 |
| Our DFT code | pbesol (4f in the core) | 500 | Ra4Ho2In4I26 | 47.094 | 20 | −292304.17223 | 3.9880 6.0846 |  |  |
| Our DFT code | pbesol (4f in the core) | 500 | Ra4Ho2In4I26 | 47.094 | 7 | −292304.17162 | 3.9676 6.0846 |  |  |
| VASP | r2scan+rvv10 (4f in the core) | 330 | Ho2 | 31.444 | 95 | −65.25946 |  | −0.536 | 0.0000 |
| VASP | r2scan+rvv10 | 330 | In1 | 26.256 | 183 | −22.21463 |  | −1.418 | 0.0000 |
| VASP | r2scan+rvv10 | 330 | Pb1 | 31.126 | 72 | −55.90017 |  | −1.177 | 0.0000 |
| VASP | r2scan+rvv10 | 330 | Ra1 | 72.799 | 35 | −64.06024 |  | −0.416 | 0.0000 |
| VASP | r2scan+rvv10 (spin, 4f in the core) | 500 | Ho2I6 | 47.050 | 4 | −224.04359 |  |  | 0.0555 |
| VASP | r2scan+rvv10 (4f in the core) | 600 | Ho2I6 | 41.946 | 4 | −224.14514 |  | 0.015 | 0.0027 |
| VASP | r2scan+rvv10 (4f in the core) | 600 | Ho2I6 | 41.854 | 4 | −224.18281 |  | 0.009 | 0.0029 |
| VASP | r2scan+rvv10 (4f in the core) | 600 | Ho2I6 | 41.854 | 14 | −224.18326 |  | 0.004 | 0.0034 |
| VASP | r2scan+rvv10 (spin) | 500 | In2I6 | 41.817 | 10 | −195.37711 |  |  | 0.0607 |
| VASP | r2scan+rvv10 | 600 | In2I6 | 39.793 | 6 | −195.40604 |  | 0.001 | 0.0163 |
| VASP | r2scan+rvv10 | 600 | In2I6 | 39.793 | 24 | −195.42696 |  | −0.045 | 0.0297 |
| VASP | r2scan+rvv10 (spin) | 500 | Ra4I8 | 45.977 | 6 | −475.64024 |  |  | 0.1343 |
| VASP | r2scan+rvv10 | 600 | Ra4I8 | 44.560 | 5 | −475.71746 |  | 0.016 | 0.0119 |
| VASP | r2scan+rvv10 | 600 | Ra4I8 | 44.560 | 16 | −475.74414 |  | −0.025 | 0.0195 |
| VASP | r2scan+rvv10 (spin) | 500 | Ra1I8In2 | 57.382 | 4 | −313.45057 |  |  | 0.1263 |
| VASP | r2scan+rvv10 | 600 | Ra1I8In2 | 47.388 | 4 | −313.82586 |  | 0.010 | 0.0277 |
| VASP | r2scan+rvv10 | 600 | Ra1I8In2 | 47.654 | 4 | −313.80471 |  | −0.018 | 0.0197 |
| VASP | r2scan+rvv10 | 600 | Ra1I8In2 | 47.654 | 16 | −313.83330 |  | −0.040 | 0.0415 |
| VASP | r2scan+rvv10 (spin) | 500 | Pb2I4 | 45.074 | 8 | −212.86647 |  |  | 0.0220 |
| VASP | r2scan+rvv10 | 600 | Pb2I4 | 42.762 | 8 | −212.90563 |  | −0.016 | 0.0023 |
| VASP | r2scan+rvv10 | 600 | Pb2I4 | 42.762 | 16 | −212.91409 |  | −0.035 | 0.0031 |
| VASP | r2scan+rvv10 (spin) | 500 | Ra3I6 | 46.017 | 6 | −356.74978 |  |  | 0.0623 |
| VASP | r2scan+rvv10 | 600 | Ra3I6 | 44.368 | 4 | −356.79517 |  | −0.018 | 0.0072 |
| VASP | r2scan+rvv10 | 600 | Ra3I6 | 44.368 | 16 | −356.80045 |  | −0.037 | 0.0062 |
| VASP | r2scan+rvv10 (spin) | 500 | Ra2I8 | 46.430 | 7 | −334.83376 |  |  | 0.2042 |
| VASP | r2scan+rvv10 | 600 | Ra2I8 | 43.852 | 7 | −334.99578 |  | 0.035 | 0.0143 |
| VASP | r2scan+rvv10 | 600 | Ra2I8 | 43.852 | 26 | −334.99623 |  | 0.024 | 0.0145 |
| VASP | r2scan+rvv10 (spin) | 500 | Ra1Pb2I6 | 48.816 | 6 | −331.28080 |  |  | 0.0568 |
| VASP | r2scan+rvv10 | 600 | Ra1Pb2I6 | 46.920 | 6 | −331.32763 |  | 0.002 | 0.0085 |
| VASP | r2scan+rvv10 | 600 | Ra1Pb2I6 | 46.920 | 19 | −331.33203 |  | −0.013 | 0.0101 |
| VASP | r2scan+rvv10 (spin) | 500 | Ra1Pb3I8 | 47.789 | 6 | −437.65127 |  |  | 0.0339 |
| VASP | r2scan+rvv10 | 600 | Ra1Pb3I8 | 46.175 | 4 | −437.71676 |  | 0.016 | 0.0112 |
| VASP | r2scan+rvv10 | 600 | Ra1Pb3I8 | 46.175 | 17 | −437.74028 |  | −0.017 | 0.0152 |
| VASP | r2scan+rvv10 (spin) | 500 | Pb1I4Ra1 | 51.552 | 7 | −224.83578 |  |  | 0.0507 |
| VASP | r2scan+rvv10 | 600 | Pb1I4Ra1 | 48.686 | 7 | −224.89737 |  | 0.017 | 0.0108 |
| VASP | r2scan+rvv10 | 600 | Pb1I4Ra1 | 48.651 | 7 | −224.89723 |  | −0.010 | 0.0201 |
| VASP | r2scan+rvv10 | 600 | Pb1I4Ra1 | 48.651 | 23 | −224.90048 |  | −0.024 | 0.0227 |

Its other runs
| Program | Run | Functional | Cutoff or basis | Atoms | k-mesh | Charge | Energy (eV) | Levels round the gap (eV) |
| --- | --- | --- | --- | --- | --- | --- | --- | --- |
| VASP | supercell | pbesol | 300 eV | 72 | one point |  | −225.63561 | 1.051 1.061 3.321 3.329 |
| VASP | supercell | pbesol | 300 eV | 72 | one point | +2 | −227.25118 | 1.079 1.145 2.332 3.221 |
| VASP | supercell | pbesol | 300 eV | 72 | one point | +2 | −227.20069 | 1.079 1.149 2.327 3.210 |
| VASP | supercell | pbesol | 300 eV | 72 | one point | +2 | −227.35627 | 1.053 1.076 2.354 3.243 |
| VASP | supercell | pbesol | 300 eV | 72 | one point |  | −224.24949 | 1.021 1.101 3.241 3.262 |
| VASP | supercell | pbesol | 300 eV | 72 | one point |  | −224.24213 | 1.023 1.092 3.229 3.271 |
| VASP | supercell | pbesol | 300 eV | 72 | one point |  | −224.24456 | 1.028 1.090 3.241 3.272 |
| VASP | supercell | pbesol | 300 eV | 72 | one point |  | −224.25016 | 1.020 1.103 3.246 3.273 |
| VASP | supercell | pbesol | 300 eV | 72 | one point |  | −224.25362 | 1.014 1.112 3.244 3.267 |
| VASP | supercell | pbesol | 300 eV | 72 | one point | -2 | −219.13218 | 1.307 1.998 3.146 3.201 |
| VASP | supercell | pbesol | 300 eV | 72 | one point | -2 | −218.58640 | 1.491 2.353 3.105 3.180 |
| VASP | supercell | pbesol | 300 eV | 72 | one point | -2 | −219.13022 | 1.305 2.000 3.133 3.202 |
| VASP | supercell | pbesol | 300 eV | 72 | one point | -2 | −219.13491 | 1.304 1.990 3.140 3.204 |
| VASP | supercell | pbesol | 300 eV | 72 | one point | -2 | −219.11266 | 1.308 2.015 3.145 3.188 |
| VASP | supercell | pbesol | 300 eV | 72 | one point |  | −224.21744 | 1.008 1.048 3.187 3.289 |
| VASP | supercell | pbesol | 300 eV | 72 | one point | -1 | −221.34006 | 1.145 2.612 3.215 3.276; 1.074 1.176 2.849 3.216 |
| VASP | supercell | pbesol | 300 eV | 72 | one point | -1 | −221.15091 | 1.076 2.539 3.183 3.229; 1.063 1.094 2.836 3.185 |
| VASP | supercell | pbesol | 300 eV | 72 | one point | -1 | −221.34210 | 1.141 2.614 3.219 3.272; 1.077 1.171 2.850 3.219 |
| VASP | supercell | pbesol | 300 eV | 72 | one point | +1 | −225.41563 | 1.053 1.069 3.260 3.312; 1.040 1.065 1.302 3.263 |
| VASP | supercell | pbesol | 300 eV | 72 | one point | +1 | −225.41503 | 1.063 1.078 3.252 3.310; 1.044 1.074 1.311 3.255 |
| VASP | supercell | r2scan+rvv10 | 330 eV | 72 | one point |  | −2178.74674 | 1.045 1.048 3.726 3.729 |
| VASP | supercell | r2scan+rvv10 | 330 eV | 72 | one point |  | −2166.23536 | 1.023 1.112 3.670 3.688 |
| VASP | supercell | r2scan+rvv10 | 330 eV | 72 | one point | -2 | −2160.07882 | 1.567 2.555 3.516 3.587 |
| VASP | supercell | r2scan+rvv10 | 330 eV | 72 | one point | -1 | −2163.09437 | 1.122 2.699 3.634 3.681; 1.086 1.153 3.220 3.635 |
| VASP | supercell | r2scan+rvv10 | 330 eV | 72 | one point | +1 | −2167.40522 | 1.073 1.081 3.625 3.706; 1.071 1.082 1.505 3.647 |
